# Thermal expansion and heat capacity: MnAsTe4F, polymorph S26

The nominal charges in MnAsTe4F are Mn +4, As +5, Te -2 and F -1.

Thermal expansion and heat capacity of polymorph S26, from harmonic phonons in the learned potential
| At 300 K | Value | Error bar | The bar covers |
| --- | --- | --- | --- |
| Volume expansion, first order (10⁻⁶/K) | 44.6 | ±5.6 | supercell, mesh and strain; the two theories |
| Volume expansion, quasi-harmonic over volume (10⁻⁶/K) | 48.7 | ±4.1 | the two theories; the fit's range |
| Grüneisen parameter, αBV/Cv | 0.81 | ±0.09 | supercell, mesh and strain; the two theories |
| Cp (J/(K mol of atoms)) | 24.06 | ±0.08 | supercell, mesh and strain; the expansion's bar |
| Vibrational entropy (J/(K mol of atoms)) | 41.97 | ±0.09 | supercell, mesh and strain |
| Static bulk modulus (GPa) | 26.8 | ±0.1 | supercell, mesh and strain |
| Bulk modulus, quasi-harmonic over volume (GPa) | 24.4 | ±0.3 | the fit's range |
| Cp (J/(g K)) | 0.255 | ±0.001 | supercell, mesh and strain; the expansion's bar |
| Debye temperature of the hot limit, from the mean square frequency (K) | 300 | not calculated | nothing |

Linear expansion of S26 at 300 K, to first order (10⁻⁶/K)
| Run | Along a | Along b | Along c | Least principal value | Middle | Greatest |
| --- | --- | --- | --- | --- | --- | --- |
| Main | 25.1 | 5.8 | 16.1 | 3.5 | 12.1 | 29.0 |
| Repeated with other settings | 14.7 | 10.0 | 14.9 | 3.9 | 10.1 | 26.9 |

Against temperature
| T (K) | Volume expansion, first order (10⁻⁶/K) | Volume expansion, quasi-harmonic over volume (10⁻⁶/K) | Cp, first order (J/(g K)) | Bulk modulus, quasi-harmonic over volume (GPa) |
| --- | --- | --- | --- | --- |
| 100 | 37.5 | 37.4 | 0.193 | 26.2 |
| 200 | 43.0 | 44.9 | 0.241 | 25.3 |
| 300 | 44.6 | 48.7 | 0.255 | 24.4 |
| 400 | 45.3 | 51.6 | 0.262 | 23.4 |
| 600 | 45.8 | 57.4 | 0.268 | 21.5 |
| 900 | 46.1 | 68.2 | 0.273 | 18.4 |

Sources of the error bar on the first-order volume expansion of S26, added in quadrature
| Source | Arithmetic | Change (10⁻⁶/K) |
| --- | --- | --- |
| supercell, mesh and strain | 40.84 − 44.63 | −3.79 |
| the two theories | 48.70 − 44.63 | 4.07 |

Limits and warnings
No bar covers anharmonicity beyond the quasi-harmonic level or the functional's error.
For these phonons DFT's structure of S26 was relaxed afresh in the learned potential, which changed it by −1.8% in volume and up to 0.46 Å in an atom's place. The phonons are those of the result, which can differ from the search's structure too.
With the force constants interpolated between the supercell's own wave vectors, S26 has imaginary modes down to 0.43i THz, which are left out of any sum that meets them. At q = (0, 0, 1/2) in the conventional cell's reciprocal axes, interpolation gives 0.43i THz, and a supercell that holds that wave vector gives 0.34 THz. So that mode is an artefact of the interpolation. False softness tends to overstate the atoms' thermal motion, and makes other values that hang on the lowest modes less sure.
The potential has no spins, so magnetic order, its heat capacity and its coupling to the lattice are left out.
In S26 40% of the rms force at 600 K isn't harmonic, so its values at that temperature and above are rough.
No separate long-range electric term is added to the phonons, so the splitting of longitudinal from transverse optical modes is missing at Γ and rough near it.
Values above room temperature assume that the phase survives.

Wall time and hardware
The relaxation and the phonons at rest, under strain and at each volume, with their tests, in the learned potential, for S26 (14 atoms in the cell): 7 s on one H100 and 20 CPU cores, both shared with up to five other calculations.
